# Phonons of HgF2 in DFT: HgXe2F6

Calculated with VASP (r²SCAN+rVV10) and phonopy.

## The displacements

| Run | Atom | Displacement (Å) | Energy above the undisplaced cell (meV) | Restoring force over displacement (eV/Å²) | Electronic steps |
| --- | --- | --- | --- | --- | --- |
| 1 | F 1 | 0.0107 −0.0160 0.0053 | 2.03 | 4.620 | 10 |
| 2 | Hg 41 | 0.0107 −0.0160 0.0053 | 2.70 | 7.905 | 10 |
| 3 | F 1 | −0.0107 0.0160 −0.0053 | 2.02 | 4.421 | 10 |
| 4 | Hg 41 | −0.0107 0.0160 −0.0053 | 2.70 | 7.905 | 10 |

## The run that the report quotes

```
DAV:   4    -0.118485294554E+04   -0.11925E-02   -0.16171E-02  9080   0.752E-01    0.813E-01
DAV:   5    -0.118485273226E+04    0.21328E-03   -0.22200E-03  9424   0.178E-01    0.333E-01
DAV:   6    -0.118485278156E+04   -0.49308E-04   -0.57109E-04  9712   0.930E-02    0.104E-01
DAV:   7    -0.118485278837E+04   -0.68075E-05   -0.53453E-05  8208   0.518E-02    0.425E-02
DAV:   8    -0.118485281277E+04   -0.24398E-04   -0.34231E-05  8680   0.248E-02    0.653E-03
DAV:   9    -0.118485281652E+04   -0.37468E-05   -0.15742E-06  3760   0.806E-03    0.230E-03
DAV:  10    -0.118485281802E+04   -0.15008E-05   -0.78241E-07  3720   0.346E-03
   1 F= -.11848528E+04 E0= -.11848528E+04  d E =-.235369E-28
```

```
  FREE ENERGIE OF THE ION-ELECTRON SYSTEM (eV)
  ---------------------------------------------------
  free  energy   TOTEN  =     -1184.85281802 eV

  energy  without entropy=    -1184.85281802  energy(sigma->0) =    -1184.85281802
 POSITION                                       TOTAL-FORCE (eV/Angst)
 -----------------------------------------------------------------------------------
      4.14109     -6.90182     -1.38036        -0.002769      0.006702     -0.002067
      4.14109     -4.14109      1.38036         0.003178     -0.001582      0.001552
     -1.38036     -4.14109     -4.14109         0.003781     -0.008874      0.002183
      1.38036      1.38036     -1.38036        -0.002960      0.002879      0.000425
      1.38036     -6.90182     -4.14109        -0.022471      0.022517     -0.018689
      1.38036     -4.14109     -1.38036        -0.001755     -0.005526     -0.001159
     -1.38036     -1.38036     -6.90182        -0.011907      0.016034      0.006775
      1.38036     -1.38036     -4.14109         0.004915     -0.000572      0.001049
      4.14109     -1.38036     -1.38036         0.001689     -0.001457     -0.000816
      1.38036     -4.14109     -6.90182         0.000379     -0.003174      0.001784
      6.90182     -4.14109     -1.38036        -0.002260     -0.000795      0.001922
      4.14109      4.14109     -1.38036        -0.000341      0.001157      0.002391
      4.14109     -4.14109     -4.14109        -0.000904     -0.003488      0.000229
      1.38036      1.38036     -6.90182        -0.002395      0.000873     -0.000090
      4.14109      1.38036     -4.14109         0.006388      0.001029     -0.002087
      6.90182      1.38036     -1.38036        -0.000946      0.000923     -0.004951
      4.14109     -1.38036     -6.90182         0.002931      0.002152     -0.000625
      4.14109      6.90182     -4.14109         0.001989      0.000070      0.006643
      1.38036      4.14109     -9.66254        -0.003331     -0.001286     -0.000078
      6.90182     -1.38036     -4.14109        -0.001459      0.011333     -0.006973
      1.38036     -9.66254     -4.14109        -0.005974      0.006895     -0.002364
      6.90182      1.38036     -4.14109        -0.016452      0.017191      0.008084
      6.90182      4.14109     -1.38036        -0.001499     -0.001420     -0.001073
     -1.38036     -1.38036     -4.14109        -0.015781      0.019641     -0.015686
      4.14109     -6.90182      1.38036         0.000592      0.002867      0.000212
      4.14109      1.38036     -6.90182         0.008581     -0.000501      0.000804
      1.38036     -1.38036     -1.38036        -0.000051     -0.001559      0.001275
     -1.38036     -4.14109     -6.90182         0.001851     -0.005493     -0.001377
      1.38036     -4.14109     -4.14109         0.000498     -0.008937      0.001953
      4.14109     -4.14109     -1.38036         0.000206     -0.001219     -0.000320
     -1.38036      1.38036     -6.90182         0.002495      0.011473     -0.007656
      1.38036      1.38036     -4.14109        -0.000215      0.002146     -0.000871
      6.90182     -4.14109      1.38036        -0.001204      0.000127      0.006480
      4.14109      1.38036     -1.38036         0.002606      0.000927     -0.005227
      1.38036     -1.38036     -6.90182         0.003143      0.000997     -0.002254
      4.14109     -1.38036     -4.14109         0.001116      0.000901     -0.000344
      6.90182     -1.38036     -1.38036        -0.003508      0.001174      0.002201
      1.38036      4.14109     -6.90182        -0.004075     -0.003501      0.000004
      4.14109      4.14109     -4.14109         0.003946     -0.003154      0.001493
      4.14109     -4.14109     -6.90182         0.001294     -0.000797      0.001624
      2.75004     -8.26615     -2.76607         0.083873     -0.127136      0.042405
      2.76073     -5.52145     -0.00000         0.006891      0.004476      0.008619
      2.76073      2.76073     -8.28218        -0.000369      0.006042     -0.000485
      0.00000      0.00000     -2.76073        -0.010226     -0.011731     -0.011035
      0.00000     -8.28218     -5.52145        -0.010323     -0.012033     -0.011075
      0.00000     -5.52145     -2.76073        -0.019766      0.019778      0.002350
      2.76073      0.00000      0.00000         0.006786      0.004568      0.008610
     -0.00000     -2.76073     -5.52145        -0.019424      0.019509      0.002204
      2.76073     -2.76073     -2.76073        -0.000302      0.006086     -0.000379
      5.52145     -2.76073      0.00000        -0.000965      0.004346     -0.001513
      0.00000      2.76073     -5.52145         0.006519      0.002325      0.002968
      2.76073      2.76073     -2.76073        -0.000384     -0.001386     -0.001098
      2.76073     -5.52145     -5.52145         0.007008      0.014858     -0.015185
      0.00000      0.00000     -8.28218        -0.002762     -0.011138      0.006239
      2.76073     -0.00000     -5.52145        -0.005264     -0.004229      0.001383
      5.52145      0.00000     -2.76073        -0.002649     -0.011239      0.006112
      8.28218      0.00000      0.00000        -0.000343     -0.001359     -0.001144
      2.76073      5.52145     -5.52145         0.006696      0.014722     -0.014884
      5.52145      5.52145     -2.76073        -0.000955      0.004364     -0.001445
      5.52145     -2.76073     -5.52145         0.006640      0.002506      0.002977
 -----------------------------------------------------------------------------------
    total drift:                               -0.000551     -0.000334      0.000134
```

## Frequencies at the wave vectors that the supercell holds, in THz

(−0.400, −0.300, −0.100): 1.56 1.64 3.52 4.10 5.20 5.34 8.93 9.24 10.96

(−0.100, −0.450, −0.150): 1.67 1.90 3.53 4.90 5.98 7.54 8.05 8.53 10.56

(−0.500, −0.250, 0.250): 1.92 2.23 3.30 3.30 3.69 7.62 7.62 10.03 11.25

(0.400, −0.200, −0.400): 2.09 2.43 3.23 3.60 4.05 6.84 8.31 9.80 11.15

(0.000, −0.500, 0.500): 2.14 2.14 2.84 2.84 3.08 4.26 9.81 9.81 11.43

Further known sources of error: the phonons' missing dipole–dipole term.
